# The Hubbard U and Hund's J: Li4Fe2SnBr14, polymorph F3

The nominal charges in Li4Fe2SnBr14 are Li +1, Fe +3, Sn +4 and Br -1.

Size of each open shell's moment, and the gap on a 2×2×1 k-mesh, in state S18 of polymorph F3 (VASP)
| Functional | Fe d, mean (μB) | Gap (eV) |
| --- | --- | --- |
| r²SCAN+U, U = 0 eV | 3.864 | 1.169 |
| r²SCAN+U, U = 2 eV | 3.972 | 1.736 |
| r²SCAN+U, U = 4 eV | 4.073 | 2.164 |
| r²SCAN+U, U = 6 eV | 4.171 | 2.381 |
| r²SCAN+U, U = 8 eV | 4.269 | 2.397 |
| r²SCAN+U, U = 10 eV | 4.366 | 2.404 |
| HSE06 | 3.993 | 2.474 |

U at which r²SCAN+U matches HSE06. The error is numerical only, from the spread among atoms and the printed digits. It leaves out the k-mesh, the runs' convergence, the straight-line interpolation, HSE06's own error and the choice of what to match
| Element | U by the moment (eV) | U by the gap (eV) |
| --- | --- | --- |
| Fe | 2.42 ± 0.02 | none |

Linear response of one atom's shell in r²SCAN (VASP)
| Atom | Atoms in the cell | Nearest image (Å) | Shift (eV) | Bare χ₀ (1/eV) | Screened χ (1/eV) | U from these (eV) | U from the energies (eV) |
| --- | --- | --- | --- | --- | --- | --- | --- |
| Fe (atom 5) | 21 | 6.52 | ±0.2 | 0.3250 | 0.0843 | 8.79 | 8.81 |
| Fe (atom 5) | 21 | 6.52 | ±0.1 | 0.3200 | 0.0850 | 8.64 | 8.81 |

U and Hund's J by linear response. U's error adds in quadrature the printed digits, counts against energies, the halved shift (by the energies) and any change of cell, and J's the digits, two ways of weighing the spins and any change of cell
| Atom | U (eV) | J (eV) |
| --- | --- | --- |
| Fe (atom 5) | 8.79 ± 0.05 | 1.00 ± 0.41 |

Size of each open shell's moment, and the gap on a 2×2×1 k-mesh, in state S90 of polymorph S90, on which the adopted U was fixed (VASP)
| Functional | Fe d, mean (μB) | Gap (eV) |
| --- | --- | --- |
| r²SCAN+U, U = 0 eV | 3.750 | 1.573 |
| r²SCAN+U, U = 2 eV | 3.885 | 2.005 |
| r²SCAN+U, U = 4 eV | 4.011 | 2.162 |
| r²SCAN+U, U = 6 eV | 4.131 | 2.213 |
| r²SCAN+U, U = 8 eV | 4.242 | 2.237 |
| r²SCAN+U, U = 10 eV | 4.346 | 2.253 |
| HSE06 | 3.899 | 2.782 |

U at which r²SCAN+U matches HSE06. The error is numerical only, from the spread among atoms and the printed digits. It leaves out the k-mesh, the runs' convergence, the straight-line interpolation, HSE06's own error and the choice of what to match
| Element | U by the moment (eV) | U by the gap (eV) |
| --- | --- | --- |
| Fe | 2.22 ± 0.02 | none |

U adopted for this crystal in VASP, from polymorph S90. Each other calculation states the U that it ran with
| Element | U (eV) | Fixed by |
| --- | --- | --- |
| Fe | 2.2 | HSE06's moment |

Limits and warnings
The open shells' moments start parallel. That need not be the lowest spin order, so gaps in another order or on another k-mesh will differ. There is no spin–orbit coupling, and the atoms are held where r²SCAN+rVV10 put them. The runs leave out rVV10. A U belongs to the projectors on which it acts, here those of VASP's Fe_sv_GW, and doesn't carry over to another code or another PAW file. Only the atoms named were shifted. Any other kind of site may answer differently, which the errors leave out. A matched U is a fit to HSE06, and the linear response's is a curvature of r²SCAN's energy, so the two need not agree, and neither's error covers their difference. The response is from one cell only, whose size is untested, for Fe (atom 5). The adopted U was fixed earlier, on state S90 of polymorph S90, and can differ from this state's.

Wall time and hardware
VASP, r²SCAN+U at U = 4 eV, begun from free atoms: 21 atoms, 2×2×1 k-mesh, 78 s with any restarts, on 60 CPU cores (Intel(R) Xeon(R) Processor)
VASP, r²SCAN+U, begun from another U's orbitals: 21 atoms, 2×2×1 k-mesh, 5 runs with a median of 50 s (47 to 52 s) with any restarts, on 60 CPU cores (Intel(R) Xeon(R) Processor)
VASP, HSE06, begun from r²SCAN+U's orbitals: 21 atoms, 2×2×1 k-mesh, 232 s with any restarts, on 48 CPU cores (Intel(R) Xeon(R) Processor)
VASP, r²SCAN's ground state, from free atoms: 21 atoms, 3×3×2 k-mesh, 196 s with any restarts, on 60 CPU cores (Intel(R) Xeon(R) Processor)
VASP, r²SCAN, with the density held, after shifting one atom's levels: 21 atoms, 3×3×2 k-mesh, 7 runs with a median of 29 s (27 to 34 s) with any restarts, on 60 CPU cores (Intel(R) Xeon(R) Processor)
VASP, r²SCAN, self-consistent, after shifting one atom's levels: 21 atoms, 3×3×2 k-mesh, 6 runs with a median of 75 s (61 to 108 s) with any restarts, on 60 CPU cores (Intel(R) Xeon(R) Processor)
